# A search for the first reaction for F2-1: YScAl16Hg2O28

Its self-consistent runs, the preliminary ones and those for corrections included. Energies and band edges depend on the cutoff and k-points, and different programs and functionals share no zero
| Program | Functional | Cutoff (eV) | Cell | Å³/atom | k-points | Energy (eV) | Pressure (GPa) | Largest force (eV/Å) |
| --- | --- | --- | --- | --- | --- | --- | --- | --- |
| VASP | r2scan+rvv10 (spin) | 500 | Al4O6 | 8.514 | 13 | −95.09788 |  | 0.0292 |
| VASP | r2scan+rvv10 | 600 | Al4O6 | 8.441 | 10 | −95.10422 | 0.030 | 0.0027 |
| VASP | r2scan+rvv10 | 600 | Al4O6 | 8.441 | 32 | −95.10554 | 0.064 | 0.0028 |
| VASP | r2scan+rvv10 (spin) | 500 | Hg4O4 | 16.745 | 16 | −221.33204 |  | 0.0650 |
| VASP | r2scan+rvv10 | 600 | Hg4O4 | 16.084 | 10 | −221.40338 | 0.040 | 0.0021 |
| VASP | r2scan+rvv10 | 600 | Hg4O4 | 16.084 | 36 | −221.39152 | 0.082 | 0.0040 |
| VASP | r2scan+rvv10 (spin) | 500 | Sc6Al2O12 | 11.014 | 6 | −239.67618 |  | 0.1189 |
| VASP | r2scan+rvv10 | 600 | Sc6Al2O12 | 10.898 | 6 | −239.73476 | 0.063 | 0.0097 |
| VASP | r2scan+rvv10 | 600 | Sc6Al2O12 | 10.898 | 20 | −239.73561 | 0.031 | 0.0108 |
| VASP | r2scan+rvv10 (spin) | 500 | Y12Al20O48 | 10.815 | 3 | −942.41381 |  | 0.0539 |
| VASP | r2scan+rvv10 | 600 | Y12Al20O48 | 10.757 | 3 | −942.42370 | 0.024 | 0.0019 |
| VASP | r2scan+rvv10 | 600 | Y12Al20O48 | 10.757 | 4 | −942.42467 | 0.025 | 0.0017 |
| VASP | r2scan+rvv10 (spin) | 500 | Zn4O8 | 9.665 | 8 | −91.44643 |  | 0.0824 |
| VASP | r2scan+rvv10 | 600 | Zn4O8 | 9.568 | 6 | −91.43983 | 0.097 | 0.0053 |
| VASP | r2scan+rvv10 | 600 | Zn4O8 | 9.568 | 22 | −91.43944 | 0.232 | 0.0064 |
| VASP | r2scan+rvv10 (spin) | 500 | Zn2O2 | 11.788 | 21 | −35.15906 |  | 0.0176 |
| VASP | r2scan+rvv10 | 600 | Zn2O2 | 11.757 | 10 | −35.15202 | −0.087 | 0.0009 |
| VASP | r2scan+rvv10 | 600 | Zn2O2 | 11.757 | 48 | −35.15797 | −0.015 | 0.0007 |
| VASP | r2scan+rvv10 (spin) | 500 | Zn1O1 | 11.784 | 16 | −17.56121 |  | 0.0000 |
| VASP | r2scan+rvv10 | 600 | Zn1O1 | 11.739 | 10 | −17.55696 | −0.079 | 0.0000 |
| VASP | r2scan+rvv10 | 600 | Zn1O1 | 11.739 | 35 | −17.56191 | −0.013 | 0.0000 |
| VASP | r2scan+rvv10 (spin) | 500 | Zn4O4 | 12.324 | 12 | −70.00801 |  | 0.0196 |
| VASP | r2scan+rvv10 | 600 | Zn4O4 | 12.273 | 9 | −70.00245 | −0.028 | 0.0012 |
| VASP | r2scan+rvv10 | 600 | Zn4O4 | 12.273 | 33 | −70.00913 | −0.018 | 0.0010 |
| VASP | r2scan+rvv10 (spin) | 500 | Al4Zn2O8 | 9.410 | 8 | −131.18858 |  | 0.1236 |
| VASP | r2scan+rvv10 | 600 | Al4Zn2O8 | 9.356 | 4 | −131.17657 | 0.178 | 0.0061 |
| VASP | r2scan+rvv10 | 600 | Al4Zn2O8 | 9.356 | 16 | −131.18080 | 0.025 | 0.0054 |
| VASP | r2scan+rvv10 (spin) | 500 | Sc16O24 | 11.878 | 4 | −512.31870 |  | 0.0277 |
| VASP | r2scan+rvv10 | 600 | Sc16O24 | 11.799 | 3 | −512.43558 | 0.030 | 0.0024 |
| VASP | r2scan+rvv10 | 600 | Sc16O24 | 11.799 | 8 | −512.43739 | 0.024 | 0.0014 |
| VASP | r2scan+rvv10 (spin) | 500 | Y12Sc8Al12O48 | 11.710 | 3 | −1007.79977 |  | 0.0625 |
| VASP | r2scan+rvv10 | 600 | Y12Sc8Al12O48 | 11.641 | 3 | −1007.85633 | 0.042 | 0.0033 |
| VASP | r2scan+rvv10 | 600 | Y12Sc8Al12O48 | 11.641 | 4 | −1007.85302 | 0.015 | 0.0037 |
